# A search under pressure: Rb3Li2Tl2Ag2Sb9O27

DFT here is VASP in r²SCAN+rVV10.

S32 at 5 GPa, as DFT relaxed it:
P1; a 7.793, b 9.022, c 9.575, α 71.7, β 87.1, γ 67.4
Rb 0.536 0.822 0.034
Rb 0.803 0.324 0.285
Rb 0.510 0.170 0.020
Li 0.321 0.170 0.688
Li 0.990 0.313 0.610
Tl 0.477 0.524 0.994
Tl 0.827 0.924 0.302
Ag 0.143 0.904 0.648
Ag 0.160 0.580 0.656
Sb 0.030 0.016 0.956
Sb 0.656 0.240 0.651
Sb 0.280 0.464 0.350
Sb 0.011 0.682 0.969
Sb 0.659 0.904 0.652
Sb 0.289 0.131 0.348
Sb 0.024 0.348 0.956
Sb 0.656 0.576 0.649
Sb 0.300 0.796 0.341
O 0.457 0.933 0.286
O 0.570 0.061 0.776
O 0.916 0.127 0.748
O 0.192 0.152 0.885
O 0.125 0.323 0.423
O 0.396 0.353 0.558
O 0.741 0.419 0.528
O 0.856 0.545 0.018
O 0.137 0.575 0.162
O 0.449 0.591 0.285
O 0.573 0.725 0.775
O 0.904 0.788 0.763
O 0.185 0.808 0.903
O 0.128 0.997 0.398
O 0.400 0.027 0.557
O 0.739 0.085 0.530
O 0.868 0.212 0.017
O 0.159 0.240 0.151
O 0.443 0.268 0.287
O 0.575 0.394 0.774
O 0.915 0.450 0.748
O 0.184 0.484 0.906
O 0.128 0.671 0.405
O 0.407 0.692 0.545
O 0.744 0.752 0.531
O 0.860 0.890 0.019
O 0.177 0.903 0.143
Rb has 9 O at 2.69–3.13 Å; Li has 4 O at 1.88–2.09 Å; Tl has 6 or 8 O at 2.47–3.10 Å; Ag has 6 O at 2.26–2.63 Å; Sb has 6 O at 1.91–2.05 Å.

VASP's OSZICAR for S32 at 5 GPa, and the stress from its OUTCAR, to which the script adds a correction for the finite basis (the Pulay stress):
       N       E                     dE             d eps       ncg     rms          rms(c)
DAV:   1    -0.650767613977E+03   -0.65077E+03   -0.13725E+01 13650   0.702E+01    0.424E+01
DAV:   2    -0.649848945266E+03    0.91867E+00   -0.26331E+01 13065   0.294E+01    0.293E+01
DAV:   3    -0.649514289835E+03    0.33466E+00   -0.24150E+00 11925   0.222E+01    0.137E+01
DAV:   4    -0.649669284454E+03   -0.15499E+00   -0.17641E+00 14280   0.919E+00    0.431E+00
DAV:   5    -0.649543286340E+03    0.12600E+00   -0.57262E-01 13215   0.753E+00    0.433E+00
DAV:   6    -0.649559203734E+03   -0.15917E-01   -0.18244E-01 14280   0.319E+00    0.216E+00
DAV:   7    -0.649558870277E+03    0.33346E-03   -0.31536E-02 14040   0.257E+00    0.375E+00
DAV:   8    -0.649560031416E+03   -0.11611E-02   -0.12214E-02 14280   0.721E-01    0.325E+00
DAV:   9    -0.649560256945E+03   -0.22553E-03   -0.46591E-03 14280   0.613E-01    0.208E+00
DAV:  10    -0.649560329111E+03   -0.72166E-04   -0.24545E-03 14280   0.428E-01    0.723E-01
DAV:  11    -0.649560391535E+03   -0.62424E-04   -0.13322E-03 14280   0.300E-01    0.130E-01
DAV:  12    -0.649560461070E+03   -0.69535E-04   -0.84987E-04 14280   0.217E-01    0.131E-01
DAV:  13    -0.649560506902E+03   -0.45832E-04   -0.52440E-04 14055   0.174E-01    0.103E-01
DAV:  14    -0.649560531890E+03   -0.24988E-04   -0.36394E-04 13200   0.192E-01    0.702E-03
DAV:  15    -0.649560555920E+03   -0.24030E-04   -0.22278E-04 10410   0.112E-01    0.171E-02
DAV:  16    -0.649560569791E+03   -0.13871E-04   -0.13951E-04  9240   0.802E-02    0.220E-02
DAV:  17    -0.649560580007E+03   -0.10216E-04   -0.98823E-05  9195   0.671E-02
   1 F= -.64956058E+03 E0= -.64956058E+03  d E =-.136297E-35
  in kB      47.21211    47.10861    47.18628    -0.00915    -0.02352    -0.01572
  external pressure =       47.17 kB  Pullay stress =        0.00 kB

S20 at 5 GPa, as DFT relaxed it:
P1; a 7.807, b 9.011, c 9.575, α 71.6, β 87.1, γ 67.5
Rb 0.523 0.800 0.044
Rb 0.514 0.179 0.039
Rb 0.789 0.309 0.295
Li 0.009 0.960 0.644
Li 0.341 0.816 0.720
Tl 0.851 0.609 0.332
Tl 0.839 0.944 0.320
Ag 0.188 0.226 0.685
Ag 0.195 0.540 0.684
Sb 0.039 0.001 0.982
Sb 0.308 0.782 0.375
Sb 0.678 0.553 0.681
Sb 0.030 0.335 0.990
Sb 0.298 0.116 0.376
Sb 0.674 0.891 0.678
Sb 0.045 0.668 0.980
Sb 0.315 0.449 0.362
Sb 0.672 0.227 0.678
O 0.760 0.070 0.554
O 0.140 0.976 0.447
O 0.166 0.890 0.182
O 0.203 0.807 0.910
O 0.590 0.711 0.801
O 0.420 0.681 0.581
O 0.471 0.586 0.311
O 0.877 0.541 0.045
O 0.927 0.438 0.784
O 0.759 0.406 0.554
O 0.143 0.323 0.430
O 0.151 0.226 0.189
O 0.202 0.132 0.935
O 0.591 0.045 0.799
O 0.414 0.003 0.582
O 0.458 0.922 0.310
O 0.881 0.867 0.040
O 0.932 0.778 0.772
O 0.756 0.737 0.556
O 0.148 0.646 0.431
O 0.175 0.564 0.174
O 0.201 0.461 0.931
O 0.588 0.378 0.799
O 0.428 0.341 0.566
O 0.464 0.244 0.309
O 0.873 0.198 0.043
O 0.931 0.104 0.773
Rb has 9 O at 2.63–3.17 Å; Li has 4 O at 1.89–2.08 Å; Tl has 8 or 9 O at 2.61–3.11 Å; Ag has 6 O at 2.24–2.67 Å; Sb has 6 O at 1.91–2.05 Å.

VASP's OSZICAR for S20 at 5 GPa, and the stress from its OUTCAR, to which the script adds a correction for the finite basis (the Pulay stress):
       N       E                     dE             d eps       ncg     rms          rms(c)
DAV:   1    -0.687576373934E+03   -0.68758E+03   -0.15456E+02 12464   0.191E+02    0.137E+02
DAV:   2    -0.718720459526E+03   -0.31144E+02   -0.11941E+02 12976   0.142E+02    0.104E+02
DAV:   3    -0.666267144828E+03    0.52453E+02   -0.14304E+02 12820   0.218E+02    0.891E+01
DAV:   4    -0.651911255923E+03    0.14356E+02   -0.11705E+02 13512   0.876E+01    0.278E+01
DAV:   5    -0.650562766750E+03    0.13485E+01   -0.19298E+01 13864   0.355E+01    0.103E+01
DAV:   6    -0.649476047101E+03    0.10867E+01   -0.98970E+00 13640   0.216E+01    0.944E+00
DAV:   7    -0.649527070699E+03   -0.51024E-01   -0.14727E+00 13456   0.176E+01    0.407E+00
DAV:   8    -0.649532136814E+03   -0.50661E-02   -0.47712E-01 13312   0.848E+00    0.292E+00
DAV:   9    -0.649550096437E+03   -0.17960E-01   -0.18185E-01 13880   0.378E+00    0.223E+00
DAV:  10    -0.649558159060E+03   -0.80626E-02   -0.61556E-02 13984   0.179E+00    0.873E-01
DAV:  11    -0.649551487886E+03    0.66712E-02   -0.19063E-02 14112   0.229E+00    0.194E+00
DAV:  12    -0.649552597517E+03   -0.11096E-02   -0.14169E-02 14096   0.839E-01    0.121E+00
DAV:  13    -0.649552684537E+03   -0.87020E-04   -0.48983E-03 14112   0.621E-01    0.161E+00
DAV:  14    -0.649552993427E+03   -0.30889E-03   -0.36020E-03 12864   0.671E-01    0.127E-01
DAV:  15    -0.649552764204E+03    0.22922E-03   -0.24238E-03 13488   0.711E-01    0.368E-01
DAV:  16    -0.649552942084E+03   -0.17788E-03   -0.18839E-03 14032   0.263E-01    0.433E-01
DAV:  17    -0.649552989901E+03   -0.47817E-04   -0.70728E-04 14112   0.178E-01    0.307E-01
DAV:  18    -0.649553024158E+03   -0.34256E-04   -0.38286E-04 13800   0.143E-01    0.227E-01
DAV:  19    -0.649553044381E+03   -0.20223E-04   -0.21425E-04 12216   0.103E-01    0.183E-01
DAV:  20    -0.649553054496E+03   -0.10116E-04   -0.13715E-04 10632   0.941E-02    0.744E-02
DAV:  21    -0.649553061326E+03   -0.68295E-05   -0.68936E-05  7920   0.781E-02
   1 F= -.64955306E+03 E0= -.64955306E+03  d E =-.102497E-23
  in kB      48.34684    48.99999    48.38391     0.16784    -0.04989     0.20676
  external pressure =       48.58 kB  Pullay stress =        0.00 kB

S124 at 5 GPa, as DFT relaxed it:
P1; a 7.778, b 9.025, c 9.586, α 71.6, β 86.9, γ 67.4
Rb 0.521 0.808 0.037
Rb 0.836 0.620 0.315
Rb 0.800 0.309 0.297
Li 0.011 0.960 0.641
Li 0.342 0.815 0.715
Tl 0.512 0.200 0.030
Tl 0.831 0.956 0.314
Ag 0.179 0.227 0.676
Ag 0.176 0.544 0.672
Sb 0.039 0.999 0.979
Sb 0.307 0.781 0.371
Sb 0.677 0.553 0.677
Sb 0.033 0.333 0.986
Sb 0.305 0.113 0.371
Sb 0.676 0.889 0.674
Sb 0.052 0.665 0.975
Sb 0.317 0.448 0.357
Sb 0.669 0.226 0.674
O 0.762 0.069 0.551
O 0.141 0.977 0.442
O 0.169 0.891 0.177
O 0.205 0.808 0.904
O 0.591 0.710 0.798
O 0.417 0.679 0.579
O 0.475 0.585 0.307
O 0.882 0.538 0.041
O 0.926 0.437 0.782
O 0.758 0.403 0.552
O 0.147 0.319 0.423
O 0.158 0.223 0.183
O 0.202 0.131 0.928
O 0.590 0.043 0.796
O 0.417 0.001 0.578
O 0.464 0.915 0.309
O 0.885 0.860 0.039
O 0.936 0.776 0.768
O 0.758 0.736 0.552
O 0.146 0.646 0.422
O 0.187 0.558 0.166
O 0.206 0.457 0.923
O 0.586 0.377 0.797
O 0.425 0.341 0.563
O 0.472 0.241 0.306
O 0.873 0.198 0.042
O 0.928 0.102 0.772
Rb has 9 O at 2.67–3.10 Å; Li has 4 O at 1.88–2.10 Å; Tl has 5 or 9 O at 2.49–3.02 Å; Ag has 6 O at 2.27–2.60 Å; Sb has 6 O at 1.91–2.04 Å.

VASP's OSZICAR for S124 at 5 GPa, and the stress from its OUTCAR, to which the script adds a correction for the finite basis (the Pulay stress):
       N       E                     dE             d eps       ncg     rms          rms(c)
DAV:   1    -0.714738003639E+03   -0.71474E+03   -0.23079E+02 12352   0.239E+02    0.141E+02
DAV:   2    -0.711156234452E+03    0.35818E+01   -0.19792E+02 12368   0.159E+02    0.109E+02
DAV:   3    -0.665275708963E+03    0.45881E+02   -0.15560E+02 13224   0.916E+01    0.919E+01
DAV:   4    -0.691813279241E+03   -0.26538E+02   -0.17046E+02 13352   0.894E+01    0.640E+01
DAV:   5    -0.661820101184E+03    0.29993E+02   -0.36543E+01 12776   0.697E+01    0.131E+01
DAV:   6    -0.658906828440E+03    0.29133E+01   -0.59755E+01 13376   0.369E+01    0.134E+01
DAV:   7    -0.656191677701E+03    0.27152E+01   -0.38424E+00 13872   0.153E+01    0.131E+01
DAV:   8    -0.652459102332E+03    0.37326E+01   -0.14056E+00 13240   0.166E+01    0.669E+00
DAV:   9    -0.651030173291E+03    0.14289E+01   -0.28696E+00 13920   0.101E+01    0.751E+00
DAV:  10    -0.651220928367E+03   -0.19076E+00   -0.80360E-01 13752   0.699E+00    0.955E+00
DAV:  11    -0.651331350653E+03   -0.11042E+00   -0.17579E-01 13456   0.308E+00    0.941E+00
DAV:  12    -0.649649056253E+03    0.16823E+01   -0.71936E-01 13856   0.194E+01    0.949E+00
DAV:  13    -0.649475962146E+03    0.17309E+00   -0.20900E+00 14096   0.100E+01    0.883E+00
DAV:  14    -0.649611528332E+03   -0.13557E+00   -0.36752E-01 13808   0.653E+00    0.117E+01
DAV:  15    -0.649573502060E+03    0.38026E-01   -0.80495E-02 13480   0.372E+00    0.113E+01
DAV:  16    -0.649549803575E+03    0.23698E-01   -0.11328E-01 13656   0.338E+00    0.101E+01
DAV:  17    -0.649505130941E+03    0.44673E-01   -0.10656E-01 14080   0.401E+00    0.877E+00
DAV:  18    -0.649511119125E+03   -0.59882E-02   -0.87504E-02 14080   0.156E+00    0.808E+00
DAV:  19    -0.649511588665E+03   -0.46954E-03   -0.71068E-03 14112   0.709E-01    0.819E+00
DAV:  20    -0.649506990990E+03    0.45977E-02   -0.80559E-03 12912   0.139E+00    0.710E+00
DAV:  21    -0.649504274833E+03    0.27162E-02   -0.39993E-02 13344   0.210E+00    0.520E+00
DAV:  22    -0.649501507635E+03    0.27672E-02   -0.19730E-02 13792   0.825E-01    0.488E+00
DAV:  23    -0.649500693015E+03    0.81462E-03   -0.50302E-03 13008   0.535E-01    0.363E+00
DAV:  24    -0.649501053513E+03   -0.36050E-03   -0.39598E-03 11208   0.497E-01    0.275E+00
DAV:  25    -0.649496391321E+03    0.46622E-02   -0.20680E-03 13496   0.680E-01    0.183E+00
DAV:  26    -0.649493870890E+03    0.25204E-02   -0.29697E-03 13680   0.475E-01    0.100E+00
DAV:  27    -0.649493260207E+03    0.61068E-03   -0.26741E-03 11640   0.300E-01    0.775E-01
DAV:  28    -0.649492675027E+03    0.58518E-03   -0.11511E-03 10896   0.300E-01    0.555E-01
DAV:  29    -0.649492747594E+03   -0.72567E-04   -0.11722E-03 12008   0.242E-01    0.163E-01
DAV:  30    -0.649492732313E+03    0.15281E-04   -0.23995E-04  8296   0.222E-01    0.108E-01
DAV:  31    -0.649492772068E+03   -0.39755E-04   -0.33154E-04 10648   0.120E-01    0.553E-02
DAV:  32    -0.649492780714E+03   -0.86462E-05   -0.64200E-05  7064   0.756E-02
   1 F= -.64949278E+03 E0= -.64949278E+03  d E =-.162853E-17
  in kB      46.67608    46.58189    46.64464    -0.03839    -0.04870     0.11132
  external pressure =       46.63 kB  Pullay stress =        0.00 kB

Ag at 5 GPa, as DFT relaxed it:
Fm-3m; a 4.024, b 4.024, c 4.024, α 90.0, β 90.0, γ 90.0
Ag 4a 0.000 0.000 0.000
Ag has 12 neighbours at 2.85 Å.

VASP's OSZICAR for Ag at 5 GPa, and the stress from its OUTCAR, to which the script adds a correction for the finite basis (the Pulay stress):
       N       E                     dE             d eps       ncg     rms          rms(c)
DAV:   1    -0.187679940496E+02   -0.18768E+02   -0.31390E-01  8312   0.799E+00    0.952E-01
DAV:   2    -0.187543643812E+02    0.13630E-01   -0.16045E-02  7872   0.275E+00    0.451E-01
DAV:   3    -0.187540687691E+02    0.29561E-03   -0.11395E-03  6632   0.326E-01    0.220E-01
DAV:   4    -0.187536036404E+02    0.46513E-03   -0.42282E-04  7120   0.274E-01    0.170E-02
DAV:   5    -0.187536141309E+02   -0.10491E-04   -0.11463E-05  6960   0.257E-02    0.828E-03
DAV:   6    -0.187536152582E+02   -0.11273E-05   -0.60364E-07  6752   0.719E-03    0.206E-03
DAV:   7    -0.187536151468E+02    0.11141E-06   -0.14173E-07  5208   0.357E-03
   1 F= -.18753615E+02 E0= -.18753091E+02  d E =-.104733E-02
  in kB      40.14186    40.14186    40.14186     0.00000     0.00000    -0.00000
  external pressure =       40.14 kB  Pullay stress =        0.00 kB

TlSbO3 at 5 GPa, as DFT relaxed it:
P1; a 7.375, b 7.384, c 18.035, α 90.2, β 90.2, γ 119.9
Tl 0.924 0.821 0.023
Tl 0.684 0.342 0.195
Tl 0.829 0.198 0.046
Tl 0.415 0.226 0.050
Tl 0.458 0.866 0.387
Tl 0.322 0.659 0.551
Tl 0.545 0.401 0.360
Tl 0.006 0.488 0.377
Tl 0.174 0.365 0.703
Tl 0.995 0.006 0.831
Tl 0.173 0.816 0.703
Tl 0.617 0.811 0.703
Sb 0.173 0.335 0.211
Sb 0.335 0.671 0.044
Sb 0.172 0.837 0.210
Sb 0.670 0.833 0.209
Sb 0.823 0.663 0.540
Sb 0.998 0.995 0.376
Sb 0.824 0.162 0.541
Sb 0.327 0.164 0.541
Sb 0.494 0.001 0.878
Sb 0.660 0.333 0.710
Sb 0.496 0.501 0.878
Sb 0.994 0.502 0.878
O 0.260 0.130 0.188
O 0.594 0.796 0.104
O 0.878 0.128 0.191
O 0.144 0.260 0.318
O 0.878 0.749 0.182
O 0.132 0.873 0.315
O 0.465 0.541 0.234
O 0.210 0.802 0.104
O 0.744 0.861 0.315
O 0.468 0.926 0.237
O 0.210 0.410 0.103
O 0.082 0.540 0.231
O 0.914 0.458 0.521
O 0.254 0.120 0.436
O 0.528 0.458 0.514
O 0.784 0.588 0.648
O 0.531 0.075 0.519
O 0.787 0.201 0.649
O 0.118 0.871 0.563
O 0.854 0.116 0.434
O 0.402 0.205 0.648
O 0.118 0.250 0.561
O 0.859 0.738 0.435
O 0.738 0.870 0.564
O 0.586 0.796 0.854
O 0.914 0.461 0.772
O 0.197 0.796 0.855
O 0.457 0.923 0.982
O 0.199 0.410 0.857
O 0.470 0.550 0.983
O 0.795 0.202 0.899
O 0.534 0.459 0.772
O 0.072 0.552 0.985
O 0.792 0.595 0.902
O 0.532 0.081 0.772
O 0.396 0.202 0.901
Tl has 5 or 6 O at 2.50–3.00 Å; Sb has 6 O at 1.95–2.00 Å.

VASP's OSZICAR for TlSbO3 at 5 GPa, and the stress from its OUTCAR, to which the script adds a correction for the finite basis (the Pulay stress):
       N       E                     dE             d eps       ncg     rms          rms(c)
DAV:   1    -0.122561217661E+04   -0.12256E+04   -0.11490E+01 26490   0.268E+01    0.459E+00
DAV:   2    -0.122566824463E+04   -0.56068E-01   -0.14979E+00 28725   0.983E+00    0.259E+00
DAV:   3    -0.122568324772E+04   -0.15003E-01   -0.31176E-01 28800   0.583E+00    0.931E-01
DAV:   4    -0.122568530850E+04   -0.20608E-02   -0.51865E-02 28800   0.175E+00    0.811E-01
DAV:   5    -0.122568634910E+04   -0.10406E-02   -0.10416E-02 28800   0.603E-01    0.410E-01
DAV:   6    -0.122568543542E+04    0.91368E-03   -0.65045E-03 27915   0.987E-01    0.112E-01
DAV:   7    -0.122568549576E+04   -0.60334E-04   -0.13684E-03 27915   0.237E-01    0.421E-02
DAV:   8    -0.122568551974E+04   -0.23983E-04   -0.30520E-04 18570   0.110E-01    0.206E-02
DAV:   9    -0.122568552650E+04   -0.67626E-05   -0.10941E-04 13755   0.748E-02
   1 F= -.12256855E+04 E0= -.12256855E+04  d E =-.137010E-22
  in kB      46.46857    46.61881    47.85239    -0.04356     0.06480    -0.00767
  external pressure =       46.98 kB  Pullay stress =        0.00 kB

TlSbO4 at 5 GPa, as DFT relaxed it:
P21/c; a 7.582, b 5.271, c 7.414, α 90.0, β 100.3, γ 90.0
Tl 4e 0.851 0.269 0.616
Sb 4e 0.337 0.239 0.194
O 4e 0.562 0.082 0.692
O 4e 0.669 0.616 0.558
O 4e 0.111 0.044 0.179
O 4e 0.819 0.470 0.883
Tl has 5 O at 2.12–2.30 Å; Sb has 6 O at 1.95–2.00 Å.

VASP's OSZICAR for TlSbO4 at 5 GPa, and the stress from its OUTCAR, to which the script adds a correction for the finite basis (the Pulay stress):
       N       E                     dE             d eps       ncg     rms          rms(c)
DAV:   1    -0.435138919957E+03   -0.43514E+03   -0.87167E+00  7408   0.350E+01    0.330E+00
DAV:   2    -0.435118429295E+03    0.20491E-01   -0.93084E-01  8280   0.167E+01    0.240E+00
DAV:   3    -0.435134912200E+03   -0.16483E-01   -0.15774E-01  8280   0.355E+00    0.152E+00
DAV:   4    -0.435138841090E+03   -0.39289E-02   -0.30783E-02  8280   0.241E+00    0.875E-02
DAV:   5    -0.435139457402E+03   -0.61631E-03   -0.64316E-03  8136   0.836E-01    0.138E-01
DAV:   6    -0.435139636711E+03   -0.17931E-03   -0.17328E-03  8280   0.420E-01    0.106E-01
DAV:   7    -0.435139667464E+03   -0.30753E-04   -0.59447E-04  7576   0.211E-01    0.199E-02
DAV:   8    -0.435139671620E+03   -0.41560E-05   -0.19667E-04  5512   0.149E-01    0.113E-02
DAV:   9    -0.435139678623E+03   -0.70031E-05   -0.66928E-05  4216   0.837E-02
   1 F= -.43513968E+03 E0= -.43513968E+03  d E =-.598457E-16
  in kB      47.80054    48.04581    47.97048     0.00000     0.00000     0.01510
  external pressure =       47.94 kB  Pullay stress =        0.00 kB

LiSbO3 at 5 GPa, as DFT relaxed it:
Pnna; a 5.142, b 4.750, c 8.453, α 90.0, β 90.0, γ 90.0
Li 4c 0.750 0.000 0.301
Sb 4c 0.750 0.000 0.906
O 8e 0.576 0.286 0.418
O 4d 0.416 0.750 0.250
Li has 4 O at 1.90–2.13 Å; Sb has 6 O at 1.97–2.01 Å.

VASP's OSZICAR for LiSbO3 at 5 GPa, and the stress from its OUTCAR, to which the script adds a correction for the finite basis (the Pulay stress):
       N       E                     dE             d eps       ncg     rms          rms(c)
DAV:   1    -0.225806429200E+03   -0.22581E+03   -0.83387E+00  7032   0.697E+01    0.792E+00
DAV:   2    -0.224573977653E+03    0.12325E+01   -0.28541E+00  6768   0.555E+01    0.227E+00
DAV:   3    -0.224589259190E+03   -0.15282E-01   -0.68618E-01  7200   0.931E+00    0.117E+00
DAV:   4    -0.224590040752E+03   -0.78156E-03   -0.37947E-02  7096   0.303E+00    0.119E+00
DAV:   5    -0.224593432685E+03   -0.33919E-02   -0.58729E-03  7144   0.207E+00    0.316E-01
DAV:   6    -0.224591834553E+03    0.15981E-02   -0.48057E-03  6784   0.201E+00    0.530E-02
DAV:   7    -0.224591912677E+03   -0.78124E-04   -0.63568E-04  6872   0.241E-01    0.453E-02
DAV:   8    -0.224591935787E+03   -0.23110E-04   -0.18203E-05  3736   0.124E-01    0.297E-02
DAV:   9    -0.224591929687E+03    0.60997E-05   -0.77123E-06  3368   0.712E-02    0.139E-02
DAV:  10    -0.224591930564E+03   -0.87681E-06   -0.63559E-06  3328   0.555E-02
   1 F= -.22459193E+03 E0= -.22459193E+03  d E =-.978627E-35
  in kB      45.37675    45.48103    45.27393     0.00000     0.00000     0.00000
  external pressure =       45.38 kB  Pullay stress =        0.00 kB
